# The removal of one atom for S1: LiGaPdI4

Its self-consistent runs, the preliminary ones and those for corrections included. Energies and band edges depend on the cutoff and k-points, and different programs and functionals share no zero
| Program | Functional | Cutoff (eV) | Cell | Å³/atom | k-points | Energy (eV) | Pressure (GPa) | Largest force (eV/Å) |
| --- | --- | --- | --- | --- | --- | --- | --- | --- |
| VASP | r2scan+rvv10 | 600 | Li4Pd3Ga4I16 | 31.506 | 3 | −531.79483 | 0.023 | 0.1281 |
| VASP | r2scan+rvv10 (spin) | 600 | Li4Pd3Ga4I16 | 31.506 | 3 | −531.79483 | 0.020 | 0.1280 |
| VASP | r2scan+rvv10 (spin) | 600 | Li4Pd3Ga4I16 | 31.506 | 3 | −531.79483 | 0.022 | 0.1281 |
| VASP | r2scan+rvv10 | 600 | Li4Pd3Ga4I16 | 31.633 | 3 | −531.82603 | −0.022 | 0.0095 |
| VASP | r2scan+rvv10 | 600 | Li4Pd3Ga4I16 | 31.633 | 8 | −532.05601 | −0.148 | 0.0434 |
| VASP | r2scan+rvv10 | 600 | Li4Pd4Ga4I16 | 30.917 | 3 | −552.99423 | −0.025 | 0.0137 |
| VASP | r2scan+rvv10 | 600 | Li4Pd4Ga4I16 | 30.917 | 6 | −553.22687 | −0.152 | 0.0410 |
| VASP | r2scan+rvv10 | 600 | Li4Pd3Ga4I16 | 31.633 | 8 | −532.05604 | −0.182 | 0.0436 |
| VASP | r2scan+rvv10 (spin) | 500 | Ga4Pd8 | 14.585 | 12 | −220.20502 |  | 0.1145 |
| VASP | r2scan+rvv10 | 600 | Ga4Pd8 | 14.441 | 16 | −220.30034 | 0.067 | 0.0079 |
| VASP | r2scan+rvv10 (spin) | 500 | Ga4Pd8 | 14.441 | 36 | −220.22073 |  | 0.0338 |
| VASP | r2scan+rvv10 | 500 | Ga4Pd8 | 14.441 | 36 | −220.22073 |  | 0.0338 |
| VASP | r2scan+rvv10 | 600 | Ga4Pd8 | 14.441 | 60 | −220.30290 | −0.013 | 0.0335 |
| VASP | r2scan+rvv10 (spin) | 500 | Li1I1 | 26.575 | 10 | −31.13830 |  | 0.0000 |
| VASP | r2scan+rvv10 | 600 | Li1I1 | 26.802 | 8 | −31.13117 | −0.007 | 0.0000 |
| VASP | r2scan+rvv10 | 600 | Li1I1 | 26.802 | 20 | −31.14551 | −0.154 | 0.0000 |
| VASP | r2scan+rvv10 (spin) | 500 | Li4Ga4I16 | 39.202 | 5 | −469.68054 |  | 0.0755 |
| VASP | r2scan+rvv10 | 600 | Li4Ga4I16 | 36.425 | 3 | −469.87655 | −0.031 | 0.0133 |
| VASP | r2scan+rvv10 | 600 | Li4Ga4I16 | 36.425 | 11 | −469.93204 | −0.075 | 0.0184 |
